# Thermoelectric transport: ZrTa2In3F23, polymorph F3

The nominal charges in ZrTa2In3F23 are Zr +4, Ta +5, In +3 and F -1.

Seebeck coefficient from the bands alone at 300 K, by net doping, for F3-1 with a gap of 9.93 eV, in μV/K (VASP, r²SCAN without spin–orbit coupling; BoltzTraP2; ± is the largest change with a tenth of the k-points left out)
| State | Carriers | 10¹⁸ per cm³ | 10¹⁹ | 10²⁰ | 10¹⁹, with the rate following the density of states |
| --- | --- | --- | --- | --- | --- |
| F3-1 | electrons | −519 | −320 ± 3 | −122 | −317 |

Flat bands
The holes of F3-1 have a mass over 30, so a band's Seebeck coefficient doesn't apply to them.

No power factor or zT
Neither is given for holes and electrons, since their scattering wasn't calculated.
